# Local structure and the atoms' vibrations: CeV3SbF20, polymorph F2

The nominal charges in CeV3SbF20 are Ce +3, V +4, Sb +5 and F -1.

Local structure and the atoms' vibrations of polymorph F2: near contacts, from the learned potential's harmonic phonons
Polymorph F2's values are those of ordering F2-1 (P-1, 50 atoms) alone. It stands for 100% of the weight at 300 K, which is its own and that of any other orderings that weren't calculated and are assigned to it. It is periodic, so disorder among the sites isn't included.
| Pair | Contacts in the primitive cell | Mean length (Å) | Static variance (Å²) | Thermal σ² at 20 K (Å²) | At 300 K | Range of lengths (Å) | Range of σ² at 300 K |
| --- | --- | --- | --- | --- | --- | --- | --- |
| V–F | 36 | 1.857 | 0.0130 | 0.0023 | 0.0031 | 1.666 to 2.088 | 0.0015 to 0.0063 |
| Sb–F | 12 | 1.883 | 0.0018 | 0.0016 | 0.0019 | 1.837 to 1.933 | 0.0015 to 0.0023 |
| Ce–F from 2.35 Å | 18 | 2.453 | 0.0043 | 0.0035 | 0.0084 | 2.348 to 2.557 | 0.0061 to 0.0111 |
| Ce–F from 3.12 Å | 2 | 3.115 | 0.0000 | 0.0088 | 0.0538 | 3.115 to 3.115 | 0.0538 to 0.0538 |

The atoms' vibrations in F2, where β is the reduced partition function ratio for a nominal isotope one unit heavier than the element's mean mass
| Element | Kinetic energy at 300 K (meV) | Mean force constant (N/m) | 1000 ln β per mass unit at 300 K | At 600 K |
| --- | --- | --- | --- | --- |
| F | 48.61 | 167 | 19.02 | 5.17 |
| V | 51.75 | 601 | 9.66 | 2.67 |
| Sb | 46.62 | 862 | 2.47 | 0.68 |
| Ce | 40.50 | 197 | 0.47 | 0.12 |

Limits and warnings
The motion is harmonic, so the peaks are symmetric. These values have no error bar of their own.
The potential has no spins, so magnetic order, its heat capacity and its coupling to the lattice are left out.
In F2 49% of the rms force at 600 K isn't harmonic, so its values at that temperature and above are rough.
No separate long-range electric term is added to the phonons, so the splitting of longitudinal from transverse optical modes is missing at Γ and rough near it.

Wall time and hardware
The phonons, the pair distributions and the neutron spectra together, in the learned potential, for F2 (50 atoms in the cell): 115 s on one H100 and 20 CPU cores, both shared with up to five other calculations.
